# A shear to the peak of the stress for S123: Na3LiGa2Cu3Ag3I12

Its self-consistent runs, the preliminary ones and those for corrections included. Energies and band edges depend on the cutoff and k-points, and different programs and functionals share no zero. A gap that is reported also takes in k-points off these meshes
| Program | Functional | Cutoff (eV) | Cell | Å³/atom | k-points | Energy (eV) | Band edges on its mesh (eV) | Pressure (GPa) | Largest force (eV/Å) |
| --- | --- | --- | --- | --- | --- | --- | --- | --- | --- |
| Our DFT code | r2scan+rvv10 | 500 | Na6Li2Ag6Cu6Ga4I24 | 29.846 | 7 | −290542.21136 | 6.8648 8.5414 | −0.000 | 0.0002 |
| Our DFT code | r2scan+rvv10 | 500 | Na6Li2Ag6Cu6Ga4I24 | 29.846 | 16 | −290542.21680 | 6.8638 8.5235 | −0.002 | 0.0018 |
| Our DFT code | r2scan+rvv10 | 500 | Na6Li2Ag6Cu6Ga4I24 | 29.846 | 10 | −290542.21036 | 6.8735 8.5423 | −0.005 | 0.0004 |
| Our DFT code | r2scan+rvv10 | 500 | Na6Li2Ag6Cu6Ga4I24 | 30.144 | 10 | −290542.19069 | 6.7131 8.4027 | −0.266 | 0.0005 |
| Our DFT code | r2scan+rvv10 | 500 | Na6Li2Ag6Cu6Ga4I24 | 30.144 | 10 | −290542.19555 | 6.7312 8.4086 | −0.228 | 0.0005 |
| Our DFT code | r2scan+rvv10 | 500 | Na6Li2Ag6Cu6Ga4I24 | 30.144 | 10 | −290542.19341 | 6.7412 8.3707 | −0.233 | 0.0010 |
| Our DFT code | r2scan+rvv10 | 500 | Na6Li2Ag6Cu6Ga4I24 | 29.846 | 10 | −290542.20464 | 6.8707 8.5539 | −0.004 | 0.0003 |
| Our DFT code | r2scan+rvv10 | 500 | Na6Li2Ag6Cu6Ga4I24 | 29.846 | 10 | −290542.20631 | 6.8933 8.5271 | 0.001 | 0.0008 |
| Our DFT code | r2scan+rvv10 | 500 | Na6Li2Ag6Cu6Ga4I24 | 29.839 | 10 | −290542.21036 | 6.8766 8.5447 | 0.001 | 0.0007 |
| Our DFT code | r2scan+rvv10 | 500 | Na6Li2Ag6Cu6Ga4I24 | 29.821 | 10 | −290542.13279 | 6.8950 8.5580 | 0.054 | 0.0007 |
| Our DFT code | r2scan+rvv10 | 500 | Na6Li2Ag6Cu6Ga4I24 | 29.887 | 10 | −290542.13363 | 6.8661 8.5322 | −0.002 | 0.0006 |
| Our DFT code | r2scan+rvv10 | 500 | Na6Li2Ag6Cu6Ga4I24 | 29.951 | 10 | −290541.88771 | 6.8563 8.4991 | 0.058 | 0.0006 |
| Our DFT code | r2scan+rvv10 | 500 | Na6Li2Ag6Cu6Ga4I24 | 30.022 | 10 | −290541.88850 | 6.8287 8.4733 | 0.003 | 0.0011 |
| Our DFT code | r2scan+rvv10 | 500 | Na6Li2Ag6Cu6Ga4I24 | 30.157 | 10 | −290541.49621 | 6.8063 8.3401 | 0.063 | 0.0013 |
| Our DFT code | r2scan+rvv10 | 500 | Na6Li2Ag6Cu6Ga4I24 | 30.240 | 10 | −290541.49612 | 6.7803 8.2949 | 0.009 | 0.0009 |
| Our DFT code | r2scan+rvv10 | 500 | Na6Li2Ag6Cu6Ga4I24 | 30.459 | 10 | −290540.98140 | 6.7414 8.2008 | 0.056 | 0.0007 |
| Our DFT code | r2scan+rvv10 | 500 | Na6Li2Ag6Cu6Ga4I24 | 30.540 | 10 | −290541.01369 | 6.7344 8.1472 | 0.037 | 0.0008 |
| Our DFT code | r2scan+rvv10 | 500 | Na6Li2Ag6Cu6Ga4I24 | 30.973 | 10 | −290540.97472 | 6.5817 8.0068 | −0.248 | 0.0009 |
| Our DFT code | r2scan+rvv10 | 500 | Na6Li2Ag6Cu6Ga4I24 | 30.593 | 10 | −290541.02403 | 6.7049 8.1534 | −0.018 | 0.0004 |
| Our DFT code | r2scan+rvv10 | 500 | Na6Li2Ag6Cu6Ga4I24 | 30.566 | 10 | −290541.02337 | 6.7135 8.1628 | −0.002 | 0.0014 |
| Our DFT code | r2scan+rvv10 | 500 | Na6Li2Ag6Cu6Ga4I24 | 30.882 | 10 | −290541.68688 | 6.4491 8.0139 | −0.580 | 0.0010 |
| Our DFT code | r2scan+rvv10 | 500 | Na6Li2Ag6Cu6Ga4I24 | 30.387 | 10 | −290541.92917 | 6.6768 8.3371 | −0.301 | 0.0006 |
| Our DFT code | r2scan+rvv10 | 500 | Na6Li2Ag6Cu6Ga4I24 | 29.832 | 10 | −290541.97990 | 6.8984 8.5553 | 0.114 | 0.0013 |
| Our DFT code | r2scan+rvv10 | 500 | Na6Li2Ag6Cu6Ga4I24 | 29.988 | 10 | −290541.98248 | 6.8366 8.4928 | −0.014 | 0.0014 |
| Our DFT code | r2scan+rvv10 | 500 | Na6Li2Ag6Cu6Ga4I24 | 29.970 | 10 | −290541.98253 | 6.8413 8.5026 | −0.000 | 0.0007 |
| Our DFT code | r2scan+rvv10 | 500 | Na6Li2Ag6Cu6Ga4I24 | 30.405 | 10 | −290541.24297 | 6.7270 8.2367 | −0.020 | 0.0005 |
| Our DFT code | r2scan+rvv10 | 500 | Na6Li2Ag6Cu6Ga4I24 | 30.377 | 10 | −290541.24999 | 6.7433 8.2355 | 0.002 | 0.0013 |
| Our DFT code | r2scan+rvv10 | 500 | Na6Li2Ag6Cu6Ga4I24 | 30.381 | 10 | −290541.25106 | 6.7465 8.2289 | 0.003 | 0.0007 |
| Our DFT code | r2scan+rvv10 | 500 | Na6Li2Ag6Cu6Ga4I24 | 30.726 | 10 | −290540.76003 | 6.6624 8.1016 | −0.047 | 0.0008 |
| Our DFT code | r2scan+rvv10 | 500 | Na6Li2Ag6Cu6Ga4I24 | 30.671 | 10 | −290540.76563 | 6.6856 8.1159 | −0.006 | 0.0015 |
| Our DFT code | r2scan+rvv10 | 500 | Na6Li2Ag6Cu6Ga4I24 | 30.311 | 10 | −290541.37724 | 6.7628 8.2582 | 0.004 | 0.0003 |
| Our DFT code | r2scan+rvv10 | 500 | Na6Li2Ag6Cu6Ga4I24 | 30.474 | 10 | −290541.14191 | 6.7478 8.1902 | 0.040 | 0.0008 |
| Our DFT code | r2scan+rvv10 | 500 | Na6Li2Ag6Cu6Ga4I24 | 30.507 | 10 | −290541.14352 | 6.7278 8.1986 | 0.008 | 0.0004 |
| Our DFT code | r2scan+rvv10 | 500 | Na6Li2Ag6Cu6Ga4I24 | 30.520 | 10 | −290541.14335 | 6.7249 8.1893 | 0.000 | 0.0003 |
